# Thermal conductivity of the lattice: SrCoCu3O4, polymorph S134

The DFT runs are in VASP (r²SCAN+rVV10).

The nominal charges in SrCoCu3O4 are Sr +2, Co +3, Cu +1 and O -2.

Thermal conductivity of the lattice of polymorph S134, from three-phonon and isotope scattering in the learned potential (phono3py, relaxation times, with the terms between branches)
| T (K) | Mean over directions (W/(m K)) | Share from coherence between branches |
| --- | --- | --- |
| 100 | 1.17 | 14% |
| 200 | 0.800 | 37% |
| 300 | 0.710 | 52% |
| 600 | 0.646 | 73% |
| 900 | 0.636 | 82% |

At 300 K, in W/(m K)
| Mean | Error bar | Along a | Along b | Along c | Mean with 30 nm grains |
| --- | --- | --- | --- | --- | --- |
| 0.71 | ±0.03 | 0.871 | 0.680 | 0.576 | 0.670 |

Sources of the error bar of S134, added in quadrature
| Source | Arithmetic | Change (W/(m K)) |
| --- | --- | --- |
| Mesh, carried on to an endless one | (0.710 − 0.703)/(∛(147/50) − 1) | 0.016 |
| Range of the constants | 0.719 − 0.703 | 0.016 |
| The potential against DFT, in the particle part | 0.343 × (0.98²/1.01^3.5 − 1) | −0.025 |
| The potential against DFT, in the coherence | 0.367 × (1/√1.01 − 1) | −0.002 |

Diffusivity κ/C and effusivity √(κC) of S134, from the mean conductivity and the harmonic heat capacity
| T (K) | κ (W/(m K)) | C (MJ/(m³ K)) | Diffusivity (mm²/s) | Effusivity (W √s/(m² K)) |
| --- | --- | --- | --- | --- |
| 100 | 1.17 | 1.32 | 0.886 | 1240 |
| 300 | 0.710 | 2.32 | 0.306 | 1280 |
| 600 | 0.646 | 2.67 | 0.242 | 1310 |

The modes of S134 at 300 K, with medians weighted by the heat carried as particles
| Median frequency (THz) | Speed (km/s) | Lifetime (ps) | Mean free path (nm) |
| --- | --- | --- | --- |
| 1.4 | 1.10 | 2.4 | 2.6 |

Anharmonicity of S134
| T (K) | Width ÷ frequency, capped at 100%, mean by heat capacity | Heat capacity in overdamped modes | Anharmonic share of the rms force |
| --- | --- | --- | --- |
| 100 | 1.3% | 0.0% | 22% |
| 300 | 3.9% | 0.0% | 30% |
| 600 | 7.6% | 0.0% | 43% |

The potential's forces over r²SCAN+rVV10's (with parallel spins, and U = 4.00 eV on Co, from the calculation of U), in a shaken cell of S134
| Part | Ratio | Rms miss |
| --- | --- | --- |
| Harmonic | 1.01 | 5% |
| Anharmonic | 0.98 | 10% |

Limits and warnings
The bar is the mean's alone, and covers the mesh and the range of the third-order constants, and the potential's difference from DFT. It doesn't cover the harmonic supercell's size, four-phonon scattering, the shift of frequencies with temperature or defects, which may matter more.
The potential has no spins, so magnetic order, its heat capacity and its coupling to the lattice are left out.
In S134 43% of the rms force at 600 K isn't harmonic, so its values at that temperature and above are rough.
For Sr in S134 43% of the rms force isn't harmonic at 300 K, so that element's motion is rough from there.
No separate long-range electric term is added to the phonons, so the splitting of longitudinal from transverse optical modes is missing at Γ and rough near it.
The values are for a perfect crystal, and assume that the phase survives at each temperature.

Wall time and hardware
The test of anharmonicity, the third-order constants and phono3py's three runs, in the learned potential, for S134 (36 atoms in the cell): 481 s on one H100 and 20 CPU cores, both shared with up to five other calculations.
Three self-consistent points with forces in r²SCAN+rVV10 (VASP, without symmetry), for S134 (36 atoms in the cell): 196 min on 16 CPU cores.




Further known sources of error: the mesh of k-points or wave vectors.